# Local structure and the atoms' vibrations: Sm4Au3Br11, polymorph S4

The nominal charges in Sm4Au3Br11 are Sm +2, Au +1 and Br -1.

Local structure and the atoms' vibrations of polymorph S4: near contacts, from the learned potential's harmonic phonons
| Pair | Contacts in the primitive cell | Mean length (Å) | Static variance (Å²) | Thermal σ² at 20 K (Å²) | At 300 K | Range of lengths (Å) | Range of σ² at 300 K |
| --- | --- | --- | --- | --- | --- | --- | --- |
| Sm–Br | 56 | 2.983 | 0.0076 | 0.0026 | 0.0102 | 2.859 to 3.181 | 0.0065 to 0.0218 |
| Au–Br | 4 | 2.636 | 0.0077 | 0.0022 | 0.0081 | 2.548 to 2.724 | 0.0051 to 0.0112 |
| Sm–Au | 14 | 3.194 | 0.0112 | 0.0026 | 0.0165 | 3.064 to 3.355 | 0.0097 to 0.0311 |
| Au–Au | 11 | 2.741 | 0.0079 | 0.0015 | 0.0069 | 2.554 to 2.836 | 0.0028 to 0.0098 |

The atoms' vibrations in S4, where β is the reduced partition function ratio for a nominal isotope one unit heavier than the element's mean mass
| Element | Kinetic energy at 300 K (meV) | Mean force constant (N/m) | 1000 ln β per mass unit at 300 K | At 600 K |
| --- | --- | --- | --- | --- |
| Br | 39.81 | 66 | 0.49 | 0.12 |
| Sm | 39.72 | 114 | 0.24 | 0.06 |
| Au | 39.50 | 114 | 0.14 | 0.04 |

Limits and warnings
The motion is harmonic, so the peaks are symmetric. These values have no error bar of their own.
For these phonons DFT's structure of S4 was relaxed afresh in the learned potential, which changed it by −5.0% in volume and up to 0.27 Å in an atom's place. The phonons are those of the result, which can differ from the search's structure too.
The potential has no spins, so magnetic order, its heat capacity and its coupling to the lattice are left out.
For Au in S4 42% of the rms force isn't harmonic at 600 K, so that element's motion is rough from there.
No separate long-range electric term is added to the phonons, so the splitting of longitudinal from transverse optical modes is missing at Γ and rough near it.
Neutrons are strongly absorbed by natural Sm, and that absorption is left out.

Wall time and hardware
The phonons, the pair distributions and the neutron spectra together, in the learned potential, for S4 (36 atoms in the cell): 30 s on one H100 and 20 CPU cores, both shared with up to five other calculations.
